# More states and competing phases in DFT: Cr2SnCl10

DFT here is VASP in r²SCAN+rVV10.

S340, as DFT relaxed it:
P-1; a 5.965, b 7.092, c 7.944, α 102.9, β 98.3, γ 105.3
Cr 2i 0.701 0.404 0.903
Sn 1f 0.500 0.000 0.500
Cl 2i 0.210 0.646 0.382
Cl 2i 0.790 0.860 0.600
Cl 2i 0.420 0.075 0.807
Cl 2i 0.996 0.721 0.992
Cl 2i 0.409 0.552 0.823
Cr has 6 Cl at 2.34–2.37 Å; Sn has 6 Cl at 2.34–2.52 Å.

The relaxation of S340 on the coarser k-mesh, printed by the script:
step   energy/eV  volume/Å³  force/(eV/Å)  pressure/GPa  cycles
   1  -132.95707    304.362        0.3528         1.086      20
   2  -132.96008    310.486        0.3417         0.662      14
   3  -132.97635    308.448        0.0144         0.119      12

VASP's OSZICAR for S340, on the final 4×4×3 k-mesh:
       N       E                     dE             d eps       ncg     rms          rms(c)
DAV:   1     0.130933340722E+04    0.13093E+04   -0.55196E+04 15180   0.535E+03
DAV:   2     0.558654800743E+02   -0.12535E+04   -0.11810E+04 15218   0.147E+03
DAV:   3    -0.153476899762E+03   -0.20934E+03   -0.20042E+03 15250   0.341E+02
DAV:   4    -0.173897230059E+03   -0.20420E+02   -0.19751E+02 14712   0.106E+02
DAV:   5    -0.175754812264E+03   -0.18576E+01   -0.18020E+01 14552   0.295E+01
DAV:   6    -0.175972099414E+03   -0.21729E+00   -0.21191E+00 13708   0.869E+00    0.350E+01
DAV:   7    -0.131359757407E+03    0.44612E+02   -0.49979E+01 13748   0.100E+02    0.170E+01
DAV:   8    -0.132653913522E+03   -0.12942E+01   -0.47552E+00 14708   0.282E+01    0.143E+01
DAV:   9    -0.132853097221E+03   -0.19918E+00   -0.13762E+00 14384   0.238E+01    0.779E+00
DAV:  10    -0.132905580017E+03   -0.52483E-01   -0.74050E-01 14580   0.115E+01    0.382E+00
DAV:  11    -0.132982051922E+03   -0.76472E-01   -0.11314E-01 14552   0.423E+00    0.209E+00
DAV:  12    -0.132980501841E+03    0.15501E-02   -0.27914E-02 14664   0.478E+00    0.872E-01
DAV:  13    -0.132976947541E+03    0.35543E-02   -0.14834E-02 14568   0.212E+00    0.498E-01
DAV:  14    -0.132976868449E+03    0.79092E-04   -0.40373E-03 14456   0.105E+00    0.231E-01
DAV:  15    -0.132976786074E+03    0.82375E-04   -0.74082E-04 14504   0.452E-01    0.141E-01
DAV:  16    -0.132976799346E+03   -0.13273E-04   -0.19117E-04 12744   0.101E-01    0.479E-02
DAV:  17    -0.132976802134E+03   -0.27878E-05   -0.21098E-05  9504   0.512E-02
   1 F= -.13297680E+03 E0= -.13297680E+03  d E =-.424816E-13  mag=     5.9998

S344, as DFT relaxed it:
P-1; a 5.961, b 6.799, c 8.431, α 104.9, β 110.2, γ 90.8
Cr 2i 0.299 0.096 0.596
Sn 1e 0.500 0.500 0.000
Cl 2i 0.810 0.572 0.307
Cl 2i 0.229 0.352 0.094
Cl 2i 0.598 0.147 0.879
Cl 2i 0.987 0.054 0.324
Cl 2i 0.574 0.223 0.495
Cr has 6 Cl at 2.34–2.37 Å; Sn has 6 Cl at 2.35–2.52 Å.

The relaxation of S344 on the coarser k-mesh, printed by the script:
step   energy/eV  volume/Å³  force/(eV/Å)  pressure/GPa  cycles
   1  -132.94959     304.44        0.3588         1.102      20
   2  -132.95132    310.564        0.3496         0.703      11
   3  -132.96935    307.954        0.0145         0.132      12

VASP's OSZICAR for S344, on the final 4×4×3 k-mesh:
       N       E                     dE             d eps       ncg     rms          rms(c)
DAV:   1     0.131317831184E+04    0.13132E+04   -0.55204E+04 15114   0.536E+03
DAV:   2     0.577442341763E+02   -0.12554E+04   -0.11833E+04 15226   0.146E+03
DAV:   3    -0.153406075156E+03   -0.21115E+03   -0.20216E+03 15250   0.346E+02
DAV:   4    -0.173945624434E+03   -0.20540E+02   -0.19896E+02 14756   0.107E+02
DAV:   5    -0.175757631084E+03   -0.18120E+01   -0.17613E+01 14468   0.283E+01
DAV:   6    -0.175974233170E+03   -0.21660E+00   -0.21137E+00 13784   0.892E+00    0.349E+01
DAV:   7    -0.131365394862E+03    0.44609E+02   -0.50415E+01 13724   0.100E+02    0.170E+01
DAV:   8    -0.132654305238E+03   -0.12889E+01   -0.46927E+00 14728   0.280E+01    0.143E+01
DAV:   9    -0.132849902941E+03   -0.19560E+00   -0.13658E+00 14348   0.238E+01    0.779E+00
DAV:  10    -0.132901006405E+03   -0.51103E-01   -0.73825E-01 14580   0.114E+01    0.383E+00
DAV:  11    -0.132975149200E+03   -0.74143E-01   -0.10971E-01 14688   0.419E+00    0.211E+00
DAV:  12    -0.132973799391E+03    0.13498E-02   -0.27592E-02 14660   0.476E+00    0.863E-01
DAV:  13    -0.132970268236E+03    0.35312E-02   -0.14306E-02 14504   0.206E+00    0.496E-01
DAV:  14    -0.132970192962E+03    0.75273E-04   -0.38989E-03 14480   0.104E+00    0.234E-01
DAV:  15    -0.132970104307E+03    0.88656E-04   -0.71971E-04 14496   0.447E-01    0.143E-01
DAV:  16    -0.132970115562E+03   -0.11256E-04   -0.20021E-04 12792   0.106E-01    0.446E-02
DAV:  17    -0.132970117884E+03   -0.23218E-05   -0.20473E-05  9448   0.504E-02
   1 F= -.13297012E+03 E0= -.13297012E+03  d E =-.189299E-14  mag=     5.9998

S371, as DFT relaxed it:
P1; a 5.780, b 5.989, c 26.452, α 83.5, β 89.7, γ 87.8
Cr 0.642 0.066 0.868
Cr 0.642 0.599 0.803
Cr 0.642 0.736 0.531
Cr 0.642 0.269 0.466
Cr 0.144 0.401 0.201
Cr 0.144 0.934 0.133
Sn 0.644 0.998 0.006
Sn 0.642 0.667 0.667
Sn 0.644 0.337 0.328
Cl 0.876 0.186 0.932
Cl 0.873 0.786 0.739
Cl 0.391 0.986 0.667
Cl 0.883 0.676 0.006
Cl 0.412 0.398 0.865
Cl 0.411 0.927 0.807
Cl 0.873 0.737 0.865
Cl 0.873 0.266 0.807
Cl 0.411 0.476 0.739
Cl 0.411 0.882 0.933
Cl 0.873 0.859 0.595
Cl 0.875 0.452 0.402
Cl 0.404 0.660 0.328
Cl 0.892 0.349 0.667
Cl 0.411 0.069 0.527
Cl 0.412 0.598 0.469
Cl 0.873 0.408 0.527
Cl 0.873 0.936 0.469
Cl 0.411 0.149 0.401
Cl 0.411 0.549 0.595
Cl 0.898 0.549 0.262
Cl 0.368 0.249 0.138
Cl 0.404 0.321 0.005
Cl 0.884 0.015 0.329
Cl 0.920 0.616 0.138
Cl 0.920 0.087 0.196
Cl 0.368 0.719 0.196
Cl 0.390 0.786 0.072
Cl 0.898 0.145 0.072
Cl 0.390 0.191 0.262
Cr has 6 Cl at 2.34–2.38 Å; Sn has 6 Cl at 2.33–2.54 Å.

The relaxation of S371 on the coarser k-mesh, printed by the script:
step   energy/eV  volume/Å³  force/(eV/Å)  pressure/GPa  cycles
   1  -398.49727    897.563        0.3553         1.138      23
   2  -398.50648    915.617        0.3443         0.674      15
   3  -398.55816    909.071        0.0144         0.144      11

VASP's OSZICAR for S371, on the final 4×4×1 k-mesh:
       N       E                     dE             d eps       ncg     rms          rms(c)
DAV:   1     0.680144756767E+04    0.68014E+04   -0.13060E+05 15900   0.578E+03
DAV:   2     0.249676149925E+04   -0.43047E+04   -0.37775E+04 15012   0.200E+03
DAV:   3     0.343600802319E+03   -0.21532E+04   -0.20089E+04 16242   0.796E+02
DAV:   4    -0.328647120391E+03   -0.67225E+03   -0.63829E+03 16760   0.531E+02
DAV:   5    -0.476967860165E+03   -0.14832E+03   -0.14365E+03 16616   0.335E+02
DAV:   6    -0.516835022683E+03   -0.39867E+02   -0.38887E+02 17120   0.171E+02    0.607E+01
DAV:   7    -0.387328784232E+03    0.12951E+03   -0.17890E+02 15444   0.139E+02    0.279E+01
DAV:   8    -0.396455752404E+03   -0.91270E+01   -0.82438E+01 17120   0.600E+01    0.248E+01
DAV:   9    -0.397757037411E+03   -0.13013E+01   -0.84272E+00 13744   0.475E+01    0.164E+01
DAV:  10    -0.397930011980E+03   -0.17297E+00   -0.12397E+01 17040   0.314E+01    0.681E+00
DAV:  11    -0.398656538804E+03   -0.72653E+00   -0.22064E+00 16728   0.145E+01    0.584E+00
DAV:  12    -0.398665860588E+03   -0.93218E-02   -0.28623E-01 16120   0.668E+00    0.461E+00
DAV:  13    -0.398599911034E+03    0.65950E-01   -0.19283E-01 15480   0.893E+00    0.199E+00
DAV:  14    -0.398596112585E+03    0.37984E-02   -0.20614E-01 17048   0.341E+00    0.112E+00
DAV:  15    -0.398596949269E+03   -0.83668E-03   -0.17928E-02 15264   0.178E+00    0.776E-01
DAV:  16    -0.398597601811E+03   -0.65254E-03   -0.87846E-03 16720   0.760E-01    0.467E-01
DAV:  17    -0.398597527325E+03    0.74485E-04   -0.11463E-03 15440   0.584E-01    0.287E-01
DAV:  18    -0.398597535290E+03   -0.79641E-05   -0.11213E-03 16528   0.368E-01    0.962E-02
DAV:  19    -0.398597516851E+03    0.18438E-04   -0.32518E-04 14840   0.179E-01    0.529E-02
DAV:  20    -0.398597519126E+03   -0.22749E-05   -0.21236E-05  7600   0.732E-02
   1 F= -.39859752E+03 E0= -.39859752E+03  d E =-.994383E-32  mag=    17.9997

S44, as DFT relaxed it:
P21/c; a 12.725, b 10.278, c 11.884, α 90.0, β 111.4, γ 90.0
Cr 4e 0.000 0.084 0.125
Cr 4e 0.000 0.582 0.875
Sn 4e 0.457 0.214 0.713
Cl 4e 0.113 0.075 0.330
Cl 4e 0.114 0.751 0.346
Cl 4e 0.112 0.926 0.581
Cl 4e 0.887 0.748 0.904
Cl 4e 0.889 0.075 0.919
Cl 4e 0.355 0.746 0.754
Cl 4e 0.428 0.347 0.385
Cl 4e 0.632 0.911 0.850
Cl 4e 0.114 0.428 0.331
Cl 4e 0.386 0.056 0.568
Cr has 6 Cl at 2.34–2.35 Å; Sn has 4 Cl at 2.30–2.31 Å.

The relaxation of S44 on the coarser k-mesh, printed by the script:
step   energy/eV  volume/Å³  force/(eV/Å)  pressure/GPa  cycles
   1   -531.5986   1435.014        0.3222         0.843      23
   2  -531.60101   1462.351        0.3143         0.595      15
   3  -531.66139   1447.605         0.012         0.092      15

VASP's OSZICAR for S44, on the final 3×2×2 k-mesh:
       N       E                     dE             d eps       ncg     rms          rms(c)
DAV:   1     0.808563584271E+04    0.80856E+04   -0.17726E+05 15855   0.533E+03
DAV:   2     0.230604183768E+04   -0.57796E+04   -0.52602E+04 17940   0.177E+03
DAV:   3     0.518154018156E+02   -0.22542E+04   -0.21120E+04 18195   0.737E+02
DAV:   4    -0.554855623664E+03   -0.60667E+03   -0.58374E+03 17955   0.490E+02
DAV:   5    -0.670582819239E+03   -0.11573E+03   -0.11226E+03 18210   0.263E+02
DAV:   6    -0.693157371770E+03   -0.22575E+02   -0.21932E+02 18240   0.126E+02    0.694E+01
DAV:   7    -0.522946440524E+03    0.17021E+03   -0.28101E+02 17505   0.122E+02    0.336E+01
DAV:   8    -0.529931560857E+03   -0.69851E+01   -0.37872E+01 18240   0.465E+01    0.285E+01
DAV:   9    -0.531307518833E+03   -0.13760E+01   -0.77429E+00 18240   0.289E+01    0.169E+01
DAV:  10    -0.531408736127E+03   -0.10122E+00   -0.42086E+00 18015   0.161E+01    0.725E+00
DAV:  11    -0.531809197820E+03   -0.40046E+00   -0.95199E-01 18015   0.936E+00    0.341E+00
DAV:  12    -0.531770627721E+03    0.38570E-01   -0.22076E-01 17625   0.793E+00    0.196E+00
DAV:  13    -0.531738923373E+03    0.31704E-01   -0.13323E-01 17415   0.341E+00    0.105E+00
DAV:  14    -0.531730688961E+03    0.82344E-02   -0.39756E-02 17220   0.153E+00    0.517E-01
DAV:  15    -0.531727332042E+03    0.33569E-02   -0.11697E-02 18105   0.103E+00    0.443E-01
DAV:  16    -0.531723058288E+03    0.42738E-02   -0.19532E-03 17940   0.536E-01    0.292E-01
DAV:  17    -0.531716997147E+03    0.60611E-02   -0.38956E-03 17385   0.678E-01    0.328E-01
DAV:  18    -0.531715735288E+03    0.12619E-02   -0.80873E-03 16650   0.440E-01    0.177E-01
DAV:  19    -0.531715810939E+03   -0.75651E-04   -0.35745E-03 15690   0.254E-01    0.841E-02
DAV:  20    -0.531715850565E+03   -0.39627E-04   -0.36828E-04 14820   0.176E-01    0.399E-02
DAV:  21    -0.531715828025E+03    0.22540E-04   -0.11255E-04 10110   0.159E-01    0.331E-02
DAV:  22    -0.531715855313E+03   -0.27288E-04   -0.43979E-04 14325   0.756E-02    0.313E-02
DAV:  23    -0.531715858315E+03   -0.30023E-05   -0.20945E-05  7485   0.515E-02
   1 F= -.53171586E+03 E0= -.53171586E+03  d E =-.376793E-58  mag=    24.0006
